# A pull to the peak of the stress for F1-1: Ru5W3O20

Its self-consistent runs, the preliminary ones and those for corrections included. Energies and band edges depend on the cutoff and k-points, and different programs and functionals share no zero
| Program | Functional | Cutoff (eV) | Cell | Å³/atom | k-points | Energy (eV) | Pressure (GPa) | Largest force (eV/Å) |
| --- | --- | --- | --- | --- | --- | --- | --- | --- |
| Our DFT code | r2scan+rvv10 (spin) | 500 | Ru5W3O20 | 10.900 | 16 | −71987.69092 | −0.358 | 0.5697 |
| Our DFT code | r2scan+rvv10 (spin) | 500 | Ru5W3O20 | 10.886 | 46 | −71987.77186 | 0.012 | 0.0061 |
| Our DFT code | r2scan+rvv10 (spin) | 500 | Ru5W3O20 | 10.886 | 93 | −71987.77226 | 0.013 | 0.0098 |
| Our DFT code | r2scan+rvv10 (spin) | 500 | Ru5W3O20 | 10.934 | 78 | −71987.75474 | −0.697 | 0.0019 |
| Our DFT code | r2scan+rvv10 (spin) | 500 | Ru5W3O20 | 11.043 | 78 | −71987.71639 | −2.558 | 0.0016 |
| Our DFT code | r2scan+rvv10 (spin) | 500 | Ru5W3O20 | 11.043 | 78 | −71987.71595 | −2.494 | 0.0013 |
| Our DFT code | r2scan+rvv10 (spin) | 500 | Ru5W3O20 | 10.933 | 78 | −71987.74318 | −0.628 | 0.0017 |
| Our DFT code | r2scan+rvv10 (spin) | 500 | Ru5W3O20 | 10.930 | 78 | −71987.75498 | −0.632 | 0.0013 |
| Our DFT code | r2scan+rvv10 (spin) | 500 | Ru5W3O20 | 11.056 | 78 | −71987.48890 | −2.341 | 0.0020 |
| Our DFT code | r2scan+rvv10 (spin) | 500 | Ru5W3O20 | 11.067 | 78 | −71987.48912 | −2.513 | 0.0012 |
| Our DFT code | r2scan+rvv10 (spin) | 500 | Ru5W3O20 | 11.234 | 78 | −71986.67722 | −4.289 | 0.0075 |
| Our DFT code | r2scan+rvv10 (spin) | 500 | Ru5W3O20 | 11.264 | 78 | −71986.67928 | −4.700 | 0.0093 |
| Our DFT code | r2scan+rvv10 (spin) | 500 | Ru5W3O20 | 11.446 | 78 | −71985.47766 | −5.598 | 0.0054 |
| Our DFT code | r2scan+rvv10 (spin) | 500 | Ru5W3O20 | 11.491 | 78 | −71985.48214 | −6.112 | 0.0058 |
| Our DFT code | r2scan+rvv10 (spin) | 500 | Ru5W3O20 | 11.707 | 78 | −71984.09485 | −6.013 | 0.0023 |
| Our DFT code | r2scan+rvv10 (spin) | 500 | Ru5W3O20 | 11.761 | 78 | −71984.10260 | −6.469 | 0.0040 |
| Our DFT code | r2scan+rvv10 (spin) | 500 | Ru5W3O20 | 12.022 | 78 | −71982.81028 | −5.543 | 0.0037 |
| Our DFT code | r2scan+rvv10 (spin) | 500 | Ru5W3O20 | 12.063 | 78 | −71982.81478 | −5.930 | 0.0055 |
| Our DFT code | r2scan+rvv10 (spin) | 500 | Ru5W3O20 | 11.627 | 78 | −71984.80018 | −6.524 | 0.0084 |
| Our DFT code | r2scan+rvv10 (spin) | 500 | Ru5W3O20 | 11.913 | 78 | −71983.43938 | −6.033 | 0.0051 |
| Our DFT code | r2scan+rvv10 (spin) | 500 | Ru5W3O20 | 11.918 | 78 | −71983.44096 | −6.037 | 0.0051 |
| Our DFT code | r2scan+rvv10 (spin) | 500 | Ru5W3O20 | 11.560 | 78 | −71985.14533 | −6.373 | 0.0077 |
